# Phonons of S6 in DFT: Nb5Ag3Cl28

Calculated with VASP (r²SCAN+rVV10) and phonopy.

## The displacements

| Run | Atom | Displacement (Å) | Energy above the undisplaced cell (meV) | Restoring force over displacement (eV/Å²) | Electronic steps |
| --- | --- | --- | --- | --- | --- |
| 1 | Cl 1 | −0.0112 −0.0166 0.0002 | 2.21 | 12.912 | 13 |
| 2 | Cl 1 | −0.0111 0.0166 −0.0002 | 1.41 | 6.215 | 13 |
| 3 | Cl 1 | −0.0000 −0.0020 −0.0199 | 0.31 | 1.969 | 13 |
| 4 | Cl 3 | −0.0112 −0.0166 0.0002 | 1.91 | 9.550 | 13 |
| 5 | Cl 3 | −0.0111 0.0166 −0.0002 | 1.35 | 5.470 | 13 |
| 6 | Cl 3 | −0.0000 −0.0020 −0.0199 | 0.23 | 1.908 | 13 |
| 7 | Cl 5 | −0.0112 −0.0166 0.0002 | 2.88 | 13.755 | 13 |
| 8 | Cl 5 | −0.0111 0.0166 −0.0002 | 0.90 | 5.713 | 13 |
| 9 | Cl 5 | −0.0000 −0.0020 −0.0199 | 0.42 | 1.860 | 13 |
| 10 | Cl 7 | −0.0112 −0.0166 0.0002 | 0.83 | 2.705 | 13 |
| 11 | Cl 7 | −0.0111 0.0166 −0.0002 | 1.69 | 6.406 | 12 |
| 12 | Cl 7 | −0.0000 −0.0020 −0.0199 | 0.79 | 4.893 | 13 |
| 13 | Cl 9 | −0.0112 −0.0166 0.0002 | 1.98 | 8.227 | 13 |
| 14 | Cl 9 | −0.0111 0.0166 −0.0002 | 0.50 | 5.376 | 13 |
| 15 | Cl 9 | −0.0000 −0.0020 −0.0199 | 0.59 | 2.106 | 13 |
| 16 | Cl 11 | −0.0112 −0.0166 0.0002 | 0.70 | 3.440 | 13 |
| 17 | Cl 11 | −0.0111 0.0166 −0.0002 | 0.74 | 3.115 | 13 |
| 18 | Cl 11 | −0.0000 −0.0020 −0.0199 | 1.29 | 7.669 | 13 |
| 19 | Cl 13 | −0.0112 −0.0166 0.0002 | 0.66 | 2.293 | 13 |
| 20 | Cl 13 | −0.0111 0.0166 −0.0002 | 1.66 | 9.285 | 13 |
| 21 | Cl 13 | −0.0000 −0.0020 −0.0199 | 0.56 | 3.517 | 13 |
| 22 | Cl 15 | −0.0112 −0.0166 0.0002 | 0.28 | 2.023 | 13 |
| 23 | Cl 15 | −0.0111 0.0166 −0.0002 | 2.22 | 9.995 | 13 |
| 24 | Cl 15 | −0.0000 −0.0020 −0.0199 | 0.80 | 3.478 | 13 |
| 25 | Cl 17 | −0.0112 −0.0166 0.0002 | 3.17 | 17.383 | 13 |
| 26 | Cl 17 | −0.0111 0.0166 −0.0002 | 1.20 | 5.113 | 13 |
| 27 | Cl 17 | −0.0000 −0.0020 −0.0199 | 0.37 | 1.833 | 13 |
| 28 | Cl 19 | −0.0112 −0.0166 0.0002 | 1.92 | 10.742 | 13 |
| 29 | Cl 19 | −0.0111 0.0166 −0.0002 | 1.10 | 4.142 | 13 |
| 30 | Cl 19 | −0.0000 −0.0020 −0.0199 | 0.41 | 2.754 | 13 |
| 31 | Cl 21 | −0.0112 −0.0166 0.0002 | 0.20 | 3.103 | 13 |
| 32 | Cl 21 | −0.0111 0.0166 −0.0002 | 1.04 | 5.203 | 13 |
| 33 | Cl 21 | −0.0000 −0.0020 −0.0199 | 0.87 | 4.406 | 13 |
| 34 | Cl 23 | −0.0112 −0.0166 0.0002 | 0.25 | 1.842 | 13 |
| 35 | Cl 23 | −0.0111 0.0166 −0.0002 | 0.85 | 4.183 | 12 |
| 36 | Cl 23 | −0.0000 −0.0020 −0.0199 | 2.38 | 12.767 | 13 |
| 37 | Cl 25 | −0.0112 −0.0166 0.0002 | 0.24 | 1.729 | 13 |
| 38 | Cl 25 | −0.0111 0.0166 −0.0002 | 0.90 | 3.841 | 13 |
| 39 | Cl 25 | −0.0000 −0.0020 −0.0199 | 2.29 | 12.686 | 13 |
| 40 | Cl 27 | −0.0112 −0.0166 0.0002 | 0.46 | 1.904 | 13 |
| 41 | Cl 27 | −0.0111 0.0166 −0.0002 | 0.65 | 3.589 | 13 |
| 42 | Cl 27 | −0.0000 −0.0020 −0.0199 | 2.95 | 13.777 | 13 |
| 43 | Cl 29 | −0.0112 −0.0166 0.0002 | 0.56 | 2.811 | 13 |
| 44 | Cl 29 | −0.0111 0.0166 −0.0002 | 1.30 | 7.048 | 13 |
| 45 | Cl 29 | −0.0000 −0.0020 −0.0199 | 0.84 | 5.579 | 13 |
| 46 | Cl 31 | −0.0112 −0.0166 0.0002 | 1.24 | 6.245 | 13 |
| 47 | Cl 31 | −0.0111 0.0166 −0.0002 | 1.05 | 4.781 | 13 |
| 48 | Cl 31 | −0.0000 −0.0020 −0.0199 | 1.43 | 6.675 | 13 |
| 49 | Cl 33 | −0.0112 −0.0166 0.0002 | 0.11 | 2.240 | 13 |
| 50 | Cl 33 | −0.0111 0.0166 −0.0002 | 1.77 | 7.758 | 13 |
| 51 | Cl 33 | −0.0000 −0.0020 −0.0199 | 1.23 | 5.058 | 13 |
| 52 | Cl 35 | −0.0112 −0.0166 0.0002 | 0.61 | 2.619 | 13 |
| 53 | Cl 35 | −0.0111 0.0166 −0.0002 | 1.73 | 8.664 | 13 |
| 54 | Cl 35 | −0.0000 −0.0020 −0.0199 | 0.75 | 4.123 | 13 |
| 55 | Cl 37 | −0.0112 −0.0166 0.0002 | 0.19 | 1.872 | 13 |
| 56 | Cl 37 | −0.0111 0.0166 −0.0002 | 0.69 | 3.568 | 13 |
| 57 | Cl 37 | −0.0000 −0.0020 −0.0199 | 2.22 | 12.576 | 13 |
| 58 | Cl 39 | −0.0112 −0.0166 0.0002 | 0.66 | 2.032 | 13 |
| 59 | Cl 39 | −0.0111 0.0166 −0.0002 | 0.79 | 3.647 | 13 |
| 60 | Cl 39 | −0.0000 −0.0020 −0.0199 | 2.42 | 11.708 | 13 |
| 61 | Cl 41 | −0.0112 −0.0166 0.0002 | 0.48 | 2.992 | 13 |
| 62 | Cl 41 | −0.0111 0.0166 −0.0002 | 1.31 | 8.115 | 13 |
| 63 | Cl 41 | −0.0000 −0.0020 −0.0199 | 1.16 | 4.486 | 13 |
| 64 | Cl 43 | −0.0112 −0.0166 0.0002 | 0.53 | 2.539 | 13 |
| 65 | Cl 43 | −0.0111 0.0166 −0.0002 | 1.64 | 7.555 | 13 |
| 66 | Cl 43 | −0.0000 −0.0020 −0.0199 | 1.19 | 4.998 | 13 |
| 67 | Cl 45 | −0.0112 −0.0166 0.0002 | 3.40 | 15.692 | 13 |
| 68 | Cl 45 | −0.0111 0.0166 −0.0002 | 0.93 | 5.461 | 13 |
| 69 | Cl 45 | −0.0000 −0.0020 −0.0199 | 0.34 | 1.655 | 13 |
| 70 | Cl 47 | −0.0112 −0.0166 0.0002 | 1.37 | 6.359 | 12 |
| 71 | Cl 47 | −0.0111 0.0166 −0.0002 | 0.81 | 4.548 | 13 |
| 72 | Cl 47 | −0.0000 −0.0020 −0.0199 | 1.10 | 5.924 | 12 |
| 73 | Cl 49 | −0.0112 −0.0166 0.0002 | 1.12 | 4.371 | 13 |
| 74 | Cl 49 | −0.0111 0.0166 −0.0002 | 0.65 | 3.490 | 13 |
| 75 | Cl 49 | −0.0000 −0.0020 −0.0199 | 2.13 | 8.241 | 13 |
| 76 | Cl 51 | −0.0112 −0.0166 0.0002 | 2.56 | 13.465 | 13 |
| 77 | Cl 51 | −0.0111 0.0166 −0.0002 | 0.83 | 4.533 | 13 |
| 78 | Cl 51 | −0.0000 −0.0020 −0.0199 | 0.52 | 2.324 | 13 |
| 79 | Cl 53 | −0.0112 −0.0166 0.0002 | 0.87 | 2.331 | 13 |
| 80 | Cl 53 | −0.0111 0.0166 −0.0002 | 2.35 | 10.524 | 13 |
| 81 | Cl 53 | −0.0000 −0.0020 −0.0199 | 0.66 | 3.090 | 13 |
| 82 | Cl 55 | −0.0112 −0.0166 0.0002 | 1.20 | 3.894 | 13 |
| 83 | Cl 55 | −0.0111 0.0166 −0.0002 | 0.46 | 3.286 | 13 |
| 84 | Cl 55 | −0.0000 −0.0020 −0.0199 | 1.63 | 6.609 | 13 |
| 85 | Nb 57 | −0.0112 −0.0166 0.0002 | 3.29 | 14.317 | 13 |
| 86 | Nb 57 | −0.0111 0.0166 −0.0002 | 3.27 | 17.025 | 13 |
| 87 | Nb 57 | −0.0000 −0.0020 −0.0199 | 3.63 | 18.759 | 13 |
| 88 | Nb 59 | −0.0112 −0.0166 0.0002 | 3.45 | 18.827 | 13 |
| 89 | Nb 59 | −0.0111 0.0166 −0.0002 | 2.88 | 16.830 | 13 |
| 90 | Nb 59 | −0.0000 −0.0020 −0.0199 | 3.58 | 17.700 | 13 |
| 91 | Nb 61 | −0.0112 −0.0166 0.0002 | 3.71 | 18.704 | 13 |
| 92 | Nb 61 | −0.0111 0.0166 −0.0002 | 3.80 | 19.526 | 13 |
| 93 | Nb 61 | −0.0000 −0.0020 −0.0199 | 3.66 | 18.199 | 13 |
| 94 | Nb 63 | −0.0112 −0.0166 0.0002 | 4.11 | 19.800 | 13 |
| 95 | Nb 63 | −0.0111 0.0166 −0.0002 | 3.33 | 17.787 | 13 |
| 96 | Nb 63 | −0.0000 −0.0020 −0.0199 | 3.06 | 16.796 | 13 |
| 97 | Nb 65 | −0.0112 −0.0166 0.0002 | 4.00 | 20.002 | 12 |
| 98 | Nb 65 | −0.0111 0.0166 −0.0002 | 4.19 | 21.178 | 13 |
| 99 | Nb 65 | −0.0000 −0.0020 −0.0199 | 4.22 | 20.555 | 13 |
| 100 | Ag 67 | −0.0112 −0.0166 0.0002 | 0.67 | 2.760 | 13 |
| 101 | Ag 67 | −0.0111 0.0166 −0.0002 | 0.60 | 3.270 | 13 |
| 102 | Ag 67 | −0.0000 −0.0020 −0.0199 | 0.47 | 2.593 | 13 |
| 103 | Ag 69 | −0.0112 −0.0166 0.0002 | 0.20 | 2.853 | 13 |
| 104 | Ag 69 | −0.0111 0.0166 −0.0002 | 0.90 | 2.691 | 13 |
| 105 | Ag 69 | −0.0000 −0.0020 −0.0199 | 0.79 | 2.215 | 13 |
| 106 | Ag 71 | −0.0112 −0.0166 0.0002 | 0.37 | 3.699 | 13 |
| 107 | Ag 71 | −0.0111 0.0166 −0.0002 | 0.85 | 2.545 | 12 |
| 108 | Ag 71 | −0.0000 −0.0020 −0.0199 | 0.38 | 2.348 | 12 |
| 109 | Cl 1 | 0.0112 0.0166 −0.0002 | 2.77 | 11.959 | 13 |
| 110 | Cl 1 | 0.0111 −0.0166 0.0002 | 1.05 | 6.091 | 13 |
| 111 | Cl 1 | 0.0000 0.0020 0.0199 | 0.48 | 1.955 | 13 |
| 112 | Cl 3 | 0.0112 0.0166 −0.0002 | 1.79 | 8.954 | 13 |
| 113 | Cl 3 | 0.0111 −0.0166 0.0002 | 0.86 | 5.607 | 13 |
| 114 | Cl 3 | 0.0000 0.0020 0.0199 | 0.54 | 1.949 | 13 |
| 115 | Cl 5 | 0.0112 0.0166 −0.0002 | 2.87 | 14.972 | 13 |
| 116 | Cl 5 | 0.0111 −0.0166 0.0002 | 1.37 | 5.598 | 13 |
| 117 | Cl 5 | 0.0000 0.0020 0.0199 | 0.34 | 1.900 | 13 |
| 118 | Cl 7 | 0.0112 0.0166 −0.0002 | 0.25 | 2.681 | 13 |
| 119 | Cl 7 | 0.0111 −0.0166 0.0002 | 0.84 | 6.242 | 13 |
| 120 | Cl 7 | 0.0000 0.0020 0.0199 | 1.16 | 4.853 | 13 |
| 121 | Cl 9 | 0.0112 0.0166 −0.0002 | 1.38 | 8.614 | 13 |
| 122 | Cl 9 | 0.0111 −0.0166 0.0002 | 1.65 | 5.358 | 13 |
| 123 | Cl 9 | 0.0000 0.0020 0.0199 | 0.25 | 2.091 | 13 |
| 124 | Cl 11 | 0.0112 0.0166 −0.0002 | 0.68 | 3.436 | 13 |
| 125 | Cl 11 | 0.0111 −0.0166 0.0002 | 0.51 | 3.131 | 13 |
| 126 | Cl 11 | 0.0000 0.0020 0.0199 | 1.73 | 7.464 | 13 |
| 127 | Cl 13 | 0.0112 0.0166 −0.0002 | 0.24 | 2.182 | 13 |
| 128 | Cl 13 | 0.0111 −0.0166 0.0002 | 1.95 | 8.766 | 13 |
| 129 | Cl 13 | 0.0000 0.0020 0.0199 | 0.86 | 3.531 | 13 |
| 130 | Cl 15 | 0.0112 0.0166 −0.0002 | 0.53 | 2.055 | 13 |
| 131 | Cl 15 | 0.0111 −0.0166 0.0002 | 1.91 | 10.634 | 13 |
| 132 | Cl 15 | 0.0000 0.0020 0.0199 | 0.58 | 3.421 | 13 |
| 133 | Cl 17 | 0.0112 0.0166 −0.0002 | 3.51 | 15.968 | 13 |
| 134 | Cl 17 | 0.0111 −0.0166 0.0002 | 0.86 | 5.185 | 13 |
| 135 | Cl 17 | 0.0000 0.0020 0.0199 | 0.37 | 1.816 | 13 |
| 136 | Cl 19 | 0.0112 0.0166 −0.0002 | 2.22 | 9.926 | 13 |
| 137 | Cl 19 | 0.0111 −0.0166 0.0002 | 0.57 | 4.219 | 13 |
| 138 | Cl 19 | 0.0000 0.0020 0.0199 | 0.68 | 2.671 | 13 |
| 139 | Cl 21 | 0.0112 0.0166 −0.0002 | 1.06 | 3.182 | 13 |
| 140 | Cl 21 | 0.0111 −0.0166 0.0002 | 1.08 | 5.411 | 13 |
| 141 | Cl 21 | 0.0000 0.0020 0.0199 | 0.87 | 4.302 | 13 |
| 142 | Cl 23 | 0.0112 0.0166 −0.0002 | 0.48 | 1.812 | 13 |
| 143 | Cl 23 | 0.0111 −0.0166 0.0002 | 0.84 | 4.240 | 13 |
| 144 | Cl 23 | 0.0000 0.0020 0.0199 | 2.56 | 11.936 | 13 |
| 145 | Cl 25 | 0.0112 0.0166 −0.0002 | 0.45 | 1.744 | 13 |
| 146 | Cl 25 | 0.0111 −0.0166 0.0002 | 0.64 | 3.819 | 13 |
| 147 | Cl 25 | 0.0000 0.0020 0.0199 | 2.62 | 11.844 | 13 |
| 148 | Cl 27 | 0.0112 0.0166 −0.0002 | 0.30 | 1.926 | 13 |
| 149 | Cl 27 | 0.0111 −0.0166 0.0002 | 0.79 | 3.608 | 13 |
| 150 | Cl 27 | 0.0000 0.0020 0.0199 | 2.75 | 14.752 | 12 |
| 151 | Cl 29 | 0.0112 0.0166 −0.0002 | 0.55 | 2.759 | 13 |
| 152 | Cl 29 | 0.0111 −0.0166 0.0002 | 1.48 | 6.838 | 13 |
| 153 | Cl 29 | 0.0000 0.0020 0.0199 | 1.40 | 5.577 | 13 |
| 154 | Cl 31 | 0.0112 0.0166 −0.0002 | 1.21 | 5.998 | 13 |
| 155 | Cl 31 | 0.0111 −0.0166 0.0002 | 0.87 | 4.820 | 13 |
| 156 | Cl 31 | 0.0000 0.0020 0.0199 | 1.32 | 6.973 | 13 |
| 157 | Cl 33 | 0.0112 0.0166 −0.0002 | 0.79 | 2.286 | 13 |
| 158 | Cl 33 | 0.0111 −0.0166 0.0002 | 1.41 | 8.130 | 12 |
| 159 | Cl 33 | 0.0000 0.0020 0.0199 | 0.81 | 5.127 | 13 |
| 160 | Cl 35 | 0.0112 0.0166 −0.0002 | 0.47 | 2.748 | 13 |
| 161 | Cl 35 | 0.0111 −0.0166 0.0002 | 1.73 | 8.617 | 13 |
| 162 | Cl 35 | 0.0000 0.0020 0.0199 | 0.91 | 4.149 | 13 |
| 163 | Cl 37 | 0.0112 0.0166 −0.0002 | 0.54 | 1.764 | 13 |
| 164 | Cl 37 | 0.0111 −0.0166 0.0002 | 0.74 | 3.558 | 13 |
| 165 | Cl 37 | 0.0000 0.0020 0.0199 | 2.64 | 11.785 | 13 |
| 166 | Cl 39 | 0.0112 0.0166 −0.0002 | 0.14 | 1.979 | 13 |
| 167 | Cl 39 | 0.0111 −0.0166 0.0002 | 0.69 | 3.711 | 13 |
| 168 | Cl 39 | 0.0000 0.0020 0.0199 | 2.41 | 12.484 | 13 |
| 169 | Cl 41 | 0.0112 0.0166 −0.0002 | 0.70 | 2.922 | 13 |
| 170 | Cl 41 | 0.0111 −0.0166 0.0002 | 1.95 | 8.171 | 13 |
| 171 | Cl 41 | 0.0000 0.0020 0.0199 | 0.63 | 4.453 | 13 |
| 172 | Cl 43 | 0.0112 0.0166 −0.0002 | 0.49 | 2.543 | 13 |
| 173 | Cl 43 | 0.0111 −0.0166 0.0002 | 1.45 | 7.833 | 13 |
| 174 | Cl 43 | 0.0000 0.0020 0.0199 | 0.82 | 5.004 | 13 |
| 175 | Cl 45 | 0.0112 0.0166 −0.0002 | 3.15 | 17.086 | 12 |
| 176 | Cl 45 | 0.0111 −0.0166 0.0002 | 1.25 | 5.401 | 13 |
| 177 | Cl 45 | 0.0000 0.0020 0.0199 | 0.33 | 1.676 | 13 |
| 178 | Cl 47 | 0.0112 0.0166 −0.0002 | 1.25 | 6.736 | 13 |
| 179 | Cl 47 | 0.0111 −0.0166 0.0002 | 1.01 | 4.506 | 13 |
| 180 | Cl 47 | 0.0000 0.0020 0.0199 | 1.21 | 5.589 | 13 |
| 181 | Cl 49 | 0.0112 0.0166 −0.0002 | 0.63 | 4.389 | 13 |
| 182 | Cl 49 | 0.0111 −0.0166 0.0002 | 0.73 | 3.420 | 13 |
| 183 | Cl 49 | 0.0000 0.0020 0.0199 | 1.23 | 8.576 | 13 |
| 184 | Cl 51 | 0.0112 0.0166 −0.0002 | 3.05 | 14.584 | 13 |
| 185 | Cl 51 | 0.0111 −0.0166 0.0002 | 0.98 | 4.509 | 13 |
| 186 | Cl 51 | 0.0000 0.0020 0.0199 | 0.41 | 2.328 | 13 |
| 187 | Cl 53 | 0.0112 0.0166 −0.0002 | 0.09 | 2.448 | 13 |
| 188 | Cl 53 | 0.0111 −0.0166 0.0002 | 1.76 | 9.988 | 13 |
| 189 | Cl 53 | 0.0000 0.0020 0.0199 | 0.59 | 3.152 | 13 |
| 190 | Cl 55 | 0.0112 0.0166 −0.0002 | 0.39 | 3.998 | 13 |
| 191 | Cl 55 | 0.0111 −0.0166 0.0002 | 0.83 | 3.124 | 13 |
| 192 | Cl 55 | 0.0000 0.0020 0.0199 | 1.12 | 7.115 | 13 |
| 193 | Nb 57 | 0.0112 0.0166 −0.0002 | 2.54 | 14.778 | 13 |
| 194 | Nb 57 | 0.0111 −0.0166 0.0002 | 3.55 | 17.070 | 13 |
| 195 | Nb 57 | 0.0000 0.0020 0.0199 | 3.99 | 19.325 | 13 |
| 196 | Nb 59 | 0.0112 0.0166 −0.0002 | 3.94 | 18.142 | 13 |
| 197 | Nb 59 | 0.0111 −0.0166 0.0002 | 3.86 | 16.806 | 13 |
| 198 | Nb 59 | 0.0000 0.0020 0.0199 | 3.41 | 17.250 | 13 |
| 199 | Nb 61 | 0.0112 0.0166 −0.0002 | 4.04 | 20.072 | 13 |
| 200 | Nb 61 | 0.0111 −0.0166 0.0002 | 4.01 | 19.527 | 13 |
| 201 | Nb 61 | 0.0000 0.0020 0.0199 | 3.76 | 18.879 | 13 |
| 202 | Nb 63 | 0.0112 0.0166 −0.0002 | 3.71 | 19.243 | 13 |
| 203 | Nb 63 | 0.0111 −0.0166 0.0002 | 3.87 | 18.190 | 13 |
| 204 | Nb 63 | 0.0000 0.0020 0.0199 | 3.79 | 17.485 | 13 |
| 205 | Nb 65 | 0.0112 0.0166 −0.0002 | 3.69 | 18.571 | 12 |
| 206 | Nb 65 | 0.0111 −0.0166 0.0002 | 4.21 | 20.854 | 13 |
| 207 | Nb 65 | 0.0000 0.0020 0.0199 | 3.83 | 19.699 | 13 |
| 208 | Ag 67 | 0.0112 0.0166 −0.0002 | 0.45 | 2.742 | 13 |
| 209 | Ag 67 | 0.0111 −0.0166 0.0002 | 0.66 | 2.935 | 13 |
| 210 | Ag 67 | 0.0000 0.0020 0.0199 | 0.55 | 2.534 | 13 |
| 211 | Ag 69 | 0.0112 0.0166 −0.0002 | 0.92 | 2.746 | 13 |
| 212 | Ag 69 | 0.0111 −0.0166 0.0002 | 0.19 | 2.776 | 13 |
| 213 | Ag 69 | 0.0000 0.0020 0.0199 | 0.07 | 2.007 | 13 |
| 214 | Ag 71 | 0.0112 0.0166 −0.0002 | 1.14 | 3.818 | 13 |
| 215 | Ag 71 | 0.0111 −0.0166 0.0002 | 0.20 | 2.744 | 13 |
| 216 | Ag 71 | 0.0000 0.0020 0.0199 | 0.62 | 2.574 | 13 |

## The run that the report quotes

```
DAV:   7    -0.794487183346E+03   -0.53809E-03   -0.17411E-03  4488   0.128E-01    0.217E+00
DAV:   8    -0.794486817227E+03    0.36612E-03   -0.99736E-04  4448   0.903E-02    0.572E-01
DAV:   9    -0.794486783629E+03    0.33598E-04   -0.22428E-04  4608   0.378E-02    0.178E-01
DAV:  10    -0.794486774610E+03    0.90195E-05   -0.39429E-05  4056   0.135E-02    0.105E-01
DAV:  11    -0.794486760907E+03    0.13703E-04   -0.31935E-05  3968   0.134E-02    0.655E-02
DAV:  12    -0.794486760067E+03    0.83989E-06   -0.23896E-05  3792   0.918E-03    0.733E-02
DAV:  13    -0.794486758985E+03    0.10813E-05   -0.13748E-06  1800   0.493E-03
   1 F= -.79448676E+03 E0= -.79448676E+03  d E =-.179999E-65
```

```
  FREE ENERGIE OF THE ION-ELECTRON SYSTEM (eV)
  ---------------------------------------------------
  free  energy   TOTEN  =      -794.48675899 eV

  energy  without entropy=     -794.48675899  energy(sigma->0) =     -794.48675899
 POSITION                                       TOTAL-FORCE (eV/Angst)
 -----------------------------------------------------------------------------------
     -6.45169      5.64198    -10.90822        -0.007791     -0.016706     -0.001761
     -6.44940     -3.68409    -10.80141        -0.007012     -0.014910     -0.002396
     -9.95353      1.15627    -14.35942         0.009819     -0.009628     -0.005106
     -3.66768      1.11876    -14.37494         0.012462     -0.005953     -0.006213
     -5.29989     -3.29905    -14.15695        -0.006902      0.008320      0.002058
     -5.30218      6.02702    -14.26376        -0.007477      0.009103      0.001984
     -2.49866     -1.79471    -13.12752         0.034624     -0.004890     -0.005973
     -8.78451     -1.75720    -13.11199         0.033847     -0.004794     -0.006980
     -8.32759      1.25143    -11.00567        -0.010791      0.028514      0.007167
     -2.04173      1.21392    -11.02120        -0.011471      0.027176      0.006487
    -11.82993     -0.48437    -12.26274         0.003628     -0.002587     -0.007059
     -5.54408     -0.52188    -12.27826         0.004141     -0.001949     -0.005978
     -5.72349     -4.70309     -0.80968         0.000098      0.011577     -0.010385
     -5.72578      4.62298     -0.91649         0.004077      0.015237     -0.008829
     -9.35688      3.52826     -5.26893        -0.040722      0.013964     -0.025898
     -3.07103      3.49075     -5.28446         0.001086     -0.007830      0.003958
     -6.49234      7.65691     -2.15907         0.002338     -0.004380     -0.002742
     -6.49005     -1.66916     -2.05226        -0.004427     -0.013675      0.000834
     -9.60384      0.50085     -7.55810         0.005173     -0.009778     -0.006280
     -3.31799      0.46334     -7.57363         0.003551     -0.011607     -0.004832
     -6.28113     -9.98091     -8.26389        -0.018056     -0.012961      0.002696
     -6.28343     -0.65484     -8.37071        -0.021363     -0.010730      0.002913
     -5.21536     -1.11480     -5.24838        -0.004324     -0.003830     -0.008346
    -11.50122     -1.07729     -5.23286        -0.003029     -0.004448     -0.010275
     -8.60421      4.36753    -15.50262         0.000079     -0.002625     -0.007608
     -8.60192     -4.95854    -15.39580         0.000653     -0.006634     -0.010722
     -6.44719      2.27726     -6.34226         0.115451     -0.026907     -0.229785
     -6.44490     -7.04881     -6.23545         0.002845      0.004359      0.002685
     -5.62165     -7.39306     -3.02528        -0.005145      0.003835     -0.015945
     -5.62395      1.93301     -3.13209        -0.091526      0.027491     -0.085401
     -6.57095      4.92240     -4.13818         0.002485     -0.020393     -0.016740
     -6.56866     -4.40367     -4.03137         0.004952     -0.003961      0.000803
     -3.02165     -5.09628    -11.96417        -0.003955     -0.016728      0.015686
     -9.30751     -5.05877    -11.94864        -0.005747     -0.016056      0.012895
     -5.56489     -6.57975     -9.54575         0.004961      0.002200     -0.002377
     -5.56718      2.74632     -9.65256         0.007234      0.001488      0.000972
     -8.54756      3.86649     -8.81017        -0.013679     -0.003601     -0.002454
     -8.54526     -5.45958     -8.70336        -0.010590     -0.004395     -0.009677
     -9.65506     -0.00127     -0.78603         0.012573      0.006092      0.005527
     -3.36921     -0.03878     -0.80155         0.013377      0.006267      0.004595
     -6.38470     -0.47440    -15.48794        -0.013748      0.003861      0.016751
     -6.38240     -9.80047    -15.38113        -0.019722      0.006318      0.012587
     -3.15351     -3.05482     -3.01471        -0.000403      0.004585      0.004579
     -9.43936     -3.01731     -2.99919         0.005134     -0.002813      0.008467
     -8.49167      0.48192     -4.10555         0.007815      0.019212     -0.021786
     -2.20581      0.44441     -4.12108         0.003517      0.013951     -0.001582
     -8.49882      3.27929     -2.09699         0.018675      0.021000     -0.033960
     -8.49652     -6.04678     -1.99018         0.000087      0.004851     -0.007799
     -6.26339     -6.30992    -12.75530         0.008536      0.009868      0.025510
     -6.26569      3.01615    -12.86212         0.007304      0.010571      0.029866
     -5.36212     -3.73694     -7.36741        -0.011590     -0.003669      0.003094
     -5.36442      5.58913     -7.47422        -0.012621     -0.006619      0.003216
     -2.34644     -2.52867     -6.43854         0.029837      0.004286      0.002134
     -8.63229     -2.49116     -6.42301         0.028310      0.004602      0.001124
     -3.56861     -2.16045     -9.61103         0.008313      0.018411      0.015029
     -9.85446     -2.12294     -9.59550         0.008982      0.018511      0.014775
     -7.50101      3.55706    -10.82311         0.012421      0.017051     -0.034062
     -7.49872     -5.76901    -10.71630         0.012276      0.016127     -0.016376
    -10.67786     -1.16548    -14.34579        -0.030968      0.009233     -0.009086
     -4.39200     -1.20299    -14.36132        -0.040789      0.007963     -0.013491
     -7.55327      5.67643     -1.94892        -0.026543     -0.054914      0.010177
     -7.55097     -3.64964     -1.84210        -0.006302      0.001902      0.005097
     -4.29896     -1.69491     -7.26806        -0.001711      0.008247     -0.016923
    -10.58481     -1.65740     -7.25254        -0.005684      0.010936     -0.015395
     -7.49929      2.49147     -4.38389         0.013193      0.011374      0.419344
     -7.49698     -6.83263     -4.25717        -0.000237      0.000146      0.019988
    -10.71006      0.55277    -10.15485         0.001651      0.004736     -0.005038
     -4.42420      0.51526    -10.17037         0.003479      0.004051     -0.005899
     -1.28619     -1.36507    -10.56603         0.000068     -0.021541      0.017349
     -7.57205     -1.32756    -10.55051        -0.000639     -0.022396      0.016475
     -7.46365      1.64231    -14.56602        -0.002466     -0.021434     -0.010963
     -7.46135     -7.68376    -14.45921        -0.001618     -0.022071     -0.004698
 -----------------------------------------------------------------------------------
    total drift:                               -0.004728     -0.000930      0.003354
```

## Frequencies at the wave vectors that the supercell holds, in THz

(0.500, 0.500, 0.000): 0.63 0.77 0.85 0.91 0.95 1.06 1.12 1.17 1.22 1.23 1.32 1.39 1.44 1.48 1.48 1.56 1.64 1.65 1.71 1.77 1.81 1.87 1.91 1.96 2.05 2.08 2.17 2.19 2.30 2.36 2.43 2.51 2.57 2.69 2.82 2.86 3.01 3.10 3.16 3.21 3.27 3.31 3.46 3.51 3.69 3.73 3.80 3.89 3.91 3.99 4.14 4.35 4.39 4.44 4.48 4.57 4.77 4.81 4.88 4.91 4.92 5.00 5.03 5.08 5.09 5.17 5.21 5.53 5.55 5.59 5.62 5.65 5.92 6.00 6.10 6.20 6.39 6.43 6.64 6.85 7.14 7.21 7.40 7.73 7.84 7.99 8.37 8.48 9.28 9.62 9.73 10.26 10.42 10.66 10.73 11.10 11.17 11.36 11.40 11.48 11.52 11.69 11.72 11.83 12.17 12.34 12.43 12.82

Further known sources of error: the phonons' missing dipole–dipole term.
